# Local structure and the atoms' vibrations: Zn3Ag2As2O9, polymorph S17

The nominal charges in Zn3Ag2As2O9 are Zn +2, Ag +1, As +5 and O -2.

Local structure and the atoms' vibrations of polymorph S17: near contacts, from the learned potential's harmonic phonons
| Pair | Contacts in the primitive cell | Mean length (Å) | Static variance (Å²) | Thermal σ² at 20 K (Å²) | At 300 K | Range of lengths (Å) | Range of σ² at 300 K |
| --- | --- | --- | --- | --- | --- | --- | --- |
| Zn–O | 59 | 2.066 | 0.0191 | 0.0037 | 0.0089 | 1.889 to 2.393 | 0.0030 to 0.0359 |
| As–O | 32 | 1.686 | 0.0001 | 0.0016 | 0.0017 | 1.666 to 1.714 | 0.0016 to 0.0019 |
| Ag–O | 41 | 2.493 | 0.0206 | 0.0053 | 0.0197 | 2.277 to 2.754 | 0.0067 to 0.0647 |
| Zn–Ag | 1 | 2.785 | 0.0000 | 0.0045 | 0.0303 | 2.785 to 2.785 | 0.0303 to 0.0303 |
| Ag–Ag from 2.78 Å | 3 | 2.824 | 0.0020 | 0.0030 | 0.0134 | 2.779 to 2.885 | 0.0106 to 0.0164 |
| Ag–Ag from 3.47 Å | 6 | 3.570 | 0.0057 | 0.0053 | 0.0410 | 3.470 to 3.705 | 0.0231 to 0.0839 |

The atoms' vibrations in S17, where β is the reduced partition function ratio for a nominal isotope one unit heavier than the element's mean mass
| Element | Kinetic energy at 300 K (meV) | Mean force constant (N/m) | 1000 ln β per mass unit at 300 K | At 600 K |
| --- | --- | --- | --- | --- |
| O | 56.44 | 265 | 40.18 | 11.30 |
| Zn | 41.89 | 169 | 1.81 | 0.47 |
| As | 50.38 | 815 | 5.91 | 1.66 |
| Ag | 39.48 | 61 | 0.25 | 0.06 |

Limits and warnings
The motion is harmonic, so the peaks are symmetric. These values have no error bar of their own.
For Ag in S17 47% of the rms force isn't harmonic at 300 K, so that element's motion is rough from there.
No separate long-range electric term is added to the phonons, so the splitting of longitudinal from transverse optical modes is missing at Γ and rough near it.
The Ag–O shell has no clear end, as the next distance after 2.754 Å is 2.888 Å.

Wall time and hardware
The phonons, the pair distributions and the neutron spectra together, in the learned potential, for S17 (64 atoms in the cell): 133 s on one H100 and 20 CPU cores, both shared with up to five other calculations.
